# A pull to the peak of the stress for S42: BeXe5Cl12

Its self-consistent runs, the preliminary ones and those for corrections included. Energies and band edges depend on the cutoff and k-points, and different programs and functionals share no zero. A gap that is reported also takes in k-points off these meshes
| Program | Functional | Cutoff (eV) | Cell | Å³/atom | k-points | Energy (eV) | Band edges on its mesh (eV) | Pressure (GPa) | Largest force (eV/Å) |
| --- | --- | --- | --- | --- | --- | --- | --- | --- | --- |
| Our DFT code | r2scan+rvv10 | 500 | Be2Xe10Cl24 | 35.510 | 7 | −80302.54419 | −0.0439 2.6731 | −0.000 | 0.0003 |
| Our DFT code | r2scan+rvv10 | 500 | Be2Xe10Cl24 | 35.510 | 20 | −80302.54418 | −0.0428 2.6728 | −0.000 | 0.0002 |
| Our DFT code | r2scan+rvv10 | 500 | Be2Xe10Cl24 | 35.665 | 10 | −80302.54168 | −0.0704 2.6453 | −0.018 | 0.0003 |
| Our DFT code | r2scan+rvv10 | 500 | Be2Xe10Cl24 | 36.022 | 10 | −80302.53710 | −0.1562 2.5683 | −0.078 | 0.0003 |
| Our DFT code | r2scan+rvv10 | 500 | Be2Xe10Cl24 | 36.022 | 10 | −80302.53753 | −0.1540 2.5700 | −0.089 | 0.0005 |
| Our DFT code | r2scan+rvv10 | 500 | Be2Xe10Cl24 | 35.663 | 10 | −80302.53902 | −0.0698 2.6357 | −0.020 | 0.0007 |
| Our DFT code | r2scan+rvv10 | 500 | Be2Xe10Cl24 | 35.663 | 10 | −80302.53999 | −0.0731 2.6457 | −0.016 | 0.0002 |
| Our DFT code | r2scan+rvv10 | 500 | Be2Xe10Cl24 | 35.663 | 10 | −80302.53851 | −0.0573 2.6477 | −0.015 | 0.0013 |
| Our DFT code | r2scan+rvv10 | 500 | Be2Xe10Cl24 | 35.646 | 10 | −80302.54201 | −0.0674 2.6509 | −0.017 | 0.0021 |
| Our DFT code | r2scan+rvv10 | 500 | Be2Xe10Cl24 | 36.027 | 10 | −80302.51362 | −0.1333 2.5847 | −0.048 | 0.0007 |
| Our DFT code | r2scan+rvv10 | 500 | Be2Xe10Cl24 | 36.087 | 10 | −80302.51374 | −0.1466 2.5687 | −0.059 | 0.0004 |
| Our DFT code | r2scan+rvv10 | 500 | Be2Xe10Cl24 | 36.622 | 10 | −80302.44811 | −0.2158 2.4745 | −0.078 | 0.0006 |
| Our DFT code | r2scan+rvv10 | 500 | Be2Xe10Cl24 | 36.575 | 10 | −80302.45091 | −0.2106 2.4576 | −0.070 | 0.0001 |
| Our DFT code | r2scan+rvv10 | 500 | Be2Xe10Cl24 | 36.415 | 10 | −80302.45182 | −0.2035 2.4818 | −0.053 | 0.0003 |
| Our DFT code | r2scan+rvv10 | 500 | Be2Xe10Cl24 | 36.537 | 10 | −80302.45448 | −0.2091 2.4499 | −0.061 | 0.0005 |
| Our DFT code | r2scan+rvv10 | 500 | Be2Xe10Cl24 | 36.534 | 10 | −80302.45575 | −0.2135 2.4525 | −0.062 | 0.0005 |
| Our DFT code | r2scan+rvv10 | 500 | Be2Xe10Cl24 | 36.533 | 10 | −80302.45610 | −0.2163 2.4543 | −0.064 | 0.0004 |
| Our DFT code | r2scan+rvv10 | 500 | Be2Xe10Cl24 | 36.534 | 10 | −80302.45624 | −0.2159 2.4530 | −0.063 | 0.0004 |
| Our DFT code | r2scan+rvv10 | 500 | Be2Xe10Cl24 | 36.538 | 10 | −80302.45636 | −0.2162 2.4508 | −0.062 | 0.0003 |
| Our DFT code | r2scan+rvv10 | 500 | Be2Xe10Cl24 | 36.856 | 10 | −80302.38498 | −0.2961 2.4042 | −0.070 | 0.0002 |
| Our DFT code | r2scan+rvv10 | 500 | Be2Xe10Cl24 | 37.029 | 10 | −80302.39436 | −0.2876 2.3583 | −0.078 | 0.0003 |
| Our DFT code | r2scan+rvv10 | 500 | Be2Xe10Cl24 | 37.004 | 10 | −80302.39464 | −0.2853 2.3635 | −0.075 | 0.0005 |
| Our DFT code | r2scan+rvv10 | 500 | Be2Xe10Cl24 | 36.987 | 10 | −80302.39467 | −0.2833 2.3690 | −0.073 | 0.0007 |
| Our DFT code | r2scan+rvv10 | 500 | Be2Xe10Cl24 | 37.367 | 10 | −80302.32919 | −0.3628 2.3294 | −0.085 | 0.0003 |
| Our DFT code | r2scan+rvv10 | 500 | Be2Xe10Cl24 | 37.267 | 10 | −80302.34357 | −0.3180 2.3680 | −0.100 | 0.0003 |
| Our DFT code | r2scan+rvv10 | 500 | Be2Xe10Cl24 | 36.951 | 10 | −80302.35073 | −0.2177 2.4250 | −0.033 | 0.0010 |
| Our DFT code | r2scan+rvv10 | 500 | Be2Xe10Cl24 | 36.976 | 10 | −80302.35473 | −0.2408 2.4225 | −0.051 | 0.0003 |
| Our DFT code | r2scan+rvv10 | 500 | Be2Xe10Cl24 | 37.011 | 10 | −80302.35502 | −0.2474 2.4167 | −0.054 | 0.0004 |
| Our DFT code | r2scan+rvv10 | 500 | Be2Xe10Cl24 | 36.972 | 10 | −80302.35526 | −0.2374 2.4239 | −0.048 | 0.0006 |
| Our DFT code | r2scan+rvv10 | 500 | Be2Xe10Cl24 | 36.771 | 10 | −80302.42674 | −0.2526 2.4071 | −0.068 | 0.0006 |
| Our DFT code | r2scan+rvv10 | 500 | Be2Xe10Cl24 | 37.186 | 10 | −80302.36118 | −0.3109 2.3365 | −0.077 | 0.0003 |
| Our DFT code | r2scan+rvv10 | 500 | Be2Xe10Cl24 | 37.196 | 10 | −80302.36130 | −0.3097 2.3354 | −0.079 | 0.0017 |
| Our DFT code | r2scan+rvv10 | 500 | Be2Xe10Cl24 | 37.175 | 10 | −80302.36203 | −0.2990 2.3579 | −0.083 | 0.0004 |
| Our DFT code | r2scan+rvv10 | 500 | Be2Xe10Cl24 | 37.023 | 10 | −80302.36322 | −0.2382 2.4263 | −0.055 | 0.0002 |
| Our DFT code | r2scan+rvv10 | 500 | Be2Xe10Cl24 | 37.035 | 10 | −80302.37002 | −0.2610 2.4164 | −0.078 | 0.0003 |
| Our DFT code | r2scan+rvv10 | 500 | Be2Xe10Cl24 | 36.746 | 10 | −80302.37146 | −0.1960 2.4646 | −0.034 | 0.0005 |
| Our DFT code | r2scan+rvv10 | 500 | Be2Xe10Cl24 | 36.794 | 10 | −80302.37434 | −0.2079 2.4559 | −0.039 | 0.0003 |
| Our DFT code | r2scan+rvv10 | 500 | Be2Xe10Cl24 | 36.799 | 10 | −80302.37441 | −0.2089 2.4549 | −0.041 | 0.0006 |
| Our DFT code | r2scan+rvv10 | 500 | Be2Xe10Cl24 | 36.882 | 10 | −80302.41095 | −0.2684 2.3874 | −0.071 | 0.0004 |
| Our DFT code | r2scan+rvv10 | 500 | Be2Xe10Cl24 | 37.089 | 10 | −80302.37803 | −0.2975 2.3518 | −0.075 | 0.0002 |
